# Phonons of BPbF5 in DFT: AgB3PbF12

Calculated with VASP (r²SCAN+rVV10) and phonopy.

## The displacements

| Run | Atom | Displacement (Å) | Energy above the undisplaced cell (meV) | Restoring force over displacement (eV/Å²) | Electronic steps |
| --- | --- | --- | --- | --- | --- |
| 1 | B 1 | 0.0000 0.0000 −0.0200 | 7.80 | 35.071 | 10 |
| 2 | B 1 | 0.0000 −0.0176 −0.0095 | 7.81 | 33.510 | 10 |
| 3 | B 1 | −0.0177 0.0000 −0.0093 | 8.04 | 36.559 | 10 |
| 4 | F 9 | 0.0000 0.0000 −0.0200 | 3.94 | 15.344 | 10 |
| 5 | F 9 | 0.0000 −0.0176 −0.0095 | 5.55 | 23.402 | 10 |
| 6 | F 9 | −0.0177 0.0000 −0.0093 | 2.17 | 6.792 | 10 |
| 7 | F 17 | 0.0000 0.0000 −0.0200 | 2.24 | 6.168 | 10 |
| 8 | F 17 | 0.0000 −0.0176 −0.0095 | 2.11 | 5.898 | 10 |
| 9 | F 17 | −0.0177 0.0000 −0.0093 | 6.68 | 28.022 | 10 |
| 10 | F 25 | 0.0000 0.0000 −0.0200 | 1.99 | 4.261 | 10 |
| 11 | F 25 | 0.0000 −0.0176 −0.0095 | 1.92 | 6.375 | 10 |
| 12 | F 25 | −0.0177 0.0000 −0.0093 | 1.67 | 2.765 | 10 |
| 13 | F 33 | 0.0000 0.0000 −0.0200 | 6.33 | 24.622 | 10 |
| 14 | F 33 | 0.0000 −0.0176 −0.0095 | 2.41 | 7.103 | 10 |
| 15 | F 33 | −0.0177 0.0000 −0.0093 | 2.62 | 7.350 | 10 |
| 16 | F 41 | 0.0000 0.0000 −0.0200 | 2.28 | 6.608 | 10 |
| 17 | F 41 | 0.0000 −0.0176 −0.0095 | 5.81 | 25.503 | 10 |
| 18 | F 41 | −0.0177 0.0000 −0.0093 | 2.50 | 6.998 | 10 |
| 19 | Pb 49 | 0.0000 0.0000 −0.0200 | 1.75 | 4.731 | 10 |
| 20 | Pb 49 | 0.0000 −0.0176 −0.0095 | 2.26 | 7.584 | 10 |
| 21 | Pb 49 | −0.0177 0.0000 −0.0093 | 1.84 | 5.003 | 10 |
| 22 | B 1 | 0.0000 0.0000 0.0200 | 7.80 | 33.033 | 10 |
| 23 | B 1 | 0.0000 0.0176 0.0095 | 7.95 | 35.350 | 10 |
| 24 | B 1 | 0.0177 0.0000 0.0093 | 8.91 | 38.299 | 10 |
| 25 | F 9 | 0.0000 0.0000 0.0200 | 4.06 | 14.716 | 10 |
| 26 | F 9 | 0.0000 0.0176 0.0095 | 5.36 | 21.235 | 10 |
| 27 | F 9 | 0.0177 0.0000 0.0093 | 2.55 | 6.874 | 10 |
| 28 | F 17 | 0.0000 0.0000 0.0200 | 2.21 | 6.131 | 10 |
| 29 | F 17 | 0.0000 0.0176 0.0095 | 2.26 | 5.975 | 10 |
| 30 | F 17 | 0.0177 0.0000 0.0093 | 5.95 | 25.220 | 10 |
| 31 | F 25 | 0.0000 0.0000 0.0200 | 1.71 | 4.254 | 10 |
| 32 | F 25 | 0.0000 0.0176 0.0095 | 2.57 | 6.157 | 10 |
| 33 | F 25 | 0.0177 0.0000 0.0093 | 1.44 | 2.824 | 10 |
| 34 | F 33 | 0.0000 0.0000 0.0200 | 6.00 | 27.144 | 10 |
| 35 | F 33 | 0.0000 0.0176 0.0095 | 2.40 | 7.044 | 10 |
| 36 | F 33 | 0.0177 0.0000 0.0093 | 2.29 | 7.244 | 10 |
| 37 | F 41 | 0.0000 0.0000 0.0200 | 2.39 | 6.630 | 10 |
| 38 | F 41 | 0.0000 0.0176 0.0095 | 5.86 | 23.002 | 10 |
| 39 | F 41 | 0.0177 0.0000 0.0093 | 2.27 | 6.988 | 10 |
| 40 | Pb 49 | 0.0000 0.0000 0.0200 | 2.12 | 4.672 | 10 |
| 41 | Pb 49 | 0.0000 0.0176 0.0095 | 2.88 | 8.179 | 10 |
| 42 | Pb 49 | 0.0177 0.0000 0.0093 | 2.15 | 4.983 | 10 |

## The run that the report quotes

```
DAV:   4    -0.779775734354E+03    0.23849E-02   -0.21306E-02   968   0.101E+00    0.353E-01
DAV:   5    -0.779776240363E+03   -0.50601E-03   -0.33111E-03   856   0.305E-01    0.939E-02
DAV:   6    -0.779776211979E+03    0.28384E-04   -0.85102E-04   880   0.203E-01    0.295E-02
DAV:   7    -0.779776227681E+03   -0.15702E-04   -0.13420E-04   928   0.569E-02    0.178E-02
DAV:   8    -0.779776234183E+03   -0.65016E-05   -0.33147E-05   856   0.305E-02    0.401E-03
DAV:   9    -0.779776238749E+03   -0.45667E-05   -0.11755E-06   352   0.118E-02    0.104E-03
DAV:  10    -0.779776239108E+03   -0.35892E-06   -0.78547E-07   352   0.651E-03
   1 F= -.77977624E+03 E0= -.77977624E+03  d E =-.195911E-49
```

```
  FREE ENERGIE OF THE ION-ELECTRON SYSTEM (eV)
  ---------------------------------------------------
  free  energy   TOTEN  =      -779.77623911 eV

  energy  without entropy=     -779.77623911  energy(sigma->0) =     -779.77623911
 POSITION                                       TOTAL-FORCE (eV/Angst)
 -----------------------------------------------------------------------------------
     -1.57816     -0.71168     -8.10845         0.012852      0.027238      0.694711
     -1.57816     -0.71168     -3.42517        -0.013972      0.008839     -0.037376
     -7.25860     -7.95608    -15.08337         0.004297     -0.004328     -0.007070
     -7.25860     -7.95608    -10.42009         0.028622     -0.007123     -0.007026
     -2.84022     -5.04556     -5.75681         0.017067      0.017041     -0.006707
     -2.84022     -5.04556    -10.42009         0.013188     -0.005424     -0.009960
     -5.99654     -3.62220     -8.08845        -0.011996     -0.008055     -0.007273
     -5.99654     -3.62220    -12.75173        -0.015646     -0.007572     -0.007256
     -6.57047     -2.68154     -7.20987        -0.012777      0.000103     -0.003781
     -6.57047     -2.68154    -11.87315        -0.003415      0.001255     -0.005234
     -2.26629     -5.98622     -4.87823         0.007299     -0.002452     -0.006601
     -2.26629     -5.98622     -9.54151         0.006477      0.003139     -0.006319
     -6.68467     -7.01542    -14.20479         0.008512      0.000137     -0.005630
     -6.68467     -7.01542     -9.54151         0.004615     -0.001520     -0.007067
     -2.15209     -1.65234     -7.20987         0.041381      0.086871     -0.163232
     -2.15209     -1.65234     -2.54659        -0.010024     -0.002328      0.008948
     -0.19640     -0.79041     -7.99599        -0.012821     -0.004805     -0.094060
     -0.19640     -0.79041     -3.33271         0.009992     -0.005307      0.006473
     -8.64036     -7.87735    -14.99091        -0.003152      0.006133      0.002001
     -8.64036     -7.87735    -10.32763        -0.019896      0.002061      0.001443
     -4.22198     -5.12429     -5.66435        -0.010915     -0.006529      0.000317
     -4.22198     -5.12429    -10.32763        -0.008761     -0.002712      0.000879
     -4.61478     -3.54347     -7.99599         0.007723      0.004911     -0.000455
     -4.61478     -3.54347    -12.65927         0.010463      0.005896      0.003006
     -0.21563     -3.63106     -8.10901         0.004855     -0.024832     -0.000381
     -0.21563     -3.63106     -3.44573         0.002752     -0.021319      0.016088
     -8.62114     -5.03670    -15.10393        -0.003286      0.032418      0.006554
     -8.62114     -5.03670    -10.44065        -0.003763      0.017175      0.005865
     -4.20276     -7.96494    -15.10393         0.002759     -0.029845      0.008252
     -4.20276     -7.96494    -10.44065        -0.007000     -0.019113      0.008993
     -4.63401     -0.70282     -8.10901         0.002341      0.022921     -0.003988
     -4.63401     -0.70282     -3.44573         0.003162      0.022681      0.017053
     -6.85126     -7.64257    -16.39046         0.000920     -0.009025      0.014862
     -6.85126     -7.64257    -11.72718        -0.004515     -0.009656      0.018317
     -1.98551     -1.02519     -4.73226         0.004047      0.009795      0.032310
     -1.98551     -1.02519     -9.39554        -0.063920     -0.036383     -0.297978
     -6.40389     -3.30869    -14.05882        -0.002106     -0.009365      0.015148
     -6.40389     -3.30869     -9.39554         0.005892     -0.007821      0.016061
     -2.43288     -5.35907     -7.06390        -0.001136      0.006296      0.014565
     -2.43288     -5.35907    -11.72718        -0.001710      0.011815      0.018590
     -2.02027     -8.08466     -7.76297         0.007333     -0.009524      0.004255
     -2.02027     -8.08466    -12.42625         0.020330     -0.058289     -0.102229
     -6.81649     -0.58310     -5.43133        -0.012436      0.011914     -0.002377
     -6.81649     -0.58310    -10.09461        -0.001129      0.006323     -0.001874
     -2.39811     -3.75078     -5.43133        -0.008434     -0.016136      0.000523
     -2.39811     -3.75078    -10.09461        -0.004694      0.000109      0.000404
     -6.43865     -4.91698     -7.76297         0.007553      0.010143     -0.001707
     -6.43865     -4.91698    -12.42625         0.007507      0.010623     -0.001889
     -0.04136     -5.92055     -8.12359        -0.004397     -0.010772     -0.008825
     -0.04136     -5.92055     -3.46031        -0.007735     -0.016414     -0.007147
     -8.79541     -2.74721    -15.11851         0.030130     -0.016041     -0.021312
     -8.79541     -2.74721    -10.45523        -0.018800      0.032806     -0.023728
     -4.37702     -1.58667     -5.79195         0.036837     -0.013104     -0.027069
     -4.37702     -1.58667    -10.45523        -0.039028     -0.019254     -0.025411
     -4.45974     -7.08109     -8.12359        -0.005245      0.013875     -0.015626
     -4.45974     -7.08109    -12.78687         0.003801      0.012531      0.000972
 -----------------------------------------------------------------------------------
    total drift:                               -0.003789     -0.004482      0.010729
```

## Frequencies at the wave vectors that the supercell holds, in THz

(0.500, 0.500, 0.500): 1.48 1.48 1.51 1.51 1.76 1.76 1.84 1.84 2.14 2.14 2.34 2.34 2.98 2.98 3.01 3.01 3.12 3.12 3.23 3.23 3.37 3.37 3.51 3.51 3.71 3.71 3.77 3.77 4.23 4.23 4.28 4.28 5.08 5.08 5.20 5.20 5.53 5.53 5.60 5.60 7.54 7.54 7.55 7.55 9.55 9.55 9.63 9.63 10.72 10.72 10.81 10.81 11.14 11.14 11.23 11.23 15.47 15.47 15.50 15.50 15.53 15.53 15.63 15.63 15.83 15.83 15.90 15.90 23.01 23.01 23.05 23.05 29.87 29.87 30.20 30.20 30.97 30.97 31.40 31.40 32.61 32.61 32.77 32.77
